# More states and competing phases in DFT: Cs3K4Hg9Au2Cl27

DFT here is VASP in r²SCAN+rVV10.

S70, as DFT relaxed it:
P1; a 9.067, b 9.332, c 15.699, α 105.3, β 90.6, γ 92.5
Cs 0.445 0.660 0.328
Cs 0.851 0.993 0.907
Cs 0.762 0.723 0.654
K 0.269 0.112 0.177
K 0.024 0.538 0.043
K 0.007 0.279 0.731
K 0.604 0.173 0.483
Hg 0.476 0.337 0.774
Hg 0.763 0.259 0.195
Hg 0.532 0.372 0.026
Hg 0.664 0.822 0.117
Hg 0.213 0.462 0.530
Hg 0.943 0.645 0.335
Hg 0.108 0.028 0.467
Hg 0.401 0.865 0.908
Hg 0.321 0.925 0.647
Au 0.179 0.643 0.787
Au 0.929 0.138 0.328
Cl 0.152 0.740 0.488
Cl 0.579 0.091 0.053
Cl 0.764 0.941 0.319
Cl 0.309 0.036 0.374
Cl 0.975 0.249 0.108
Cl 0.378 0.643 0.700
Cl 0.561 0.261 0.288
Cl 0.286 0.357 0.876
Cl 0.764 0.582 0.424
Cl 0.522 0.025 0.794
Cl 0.110 0.709 0.240
Cl 0.289 0.214 0.617
Cl 0.524 0.891 0.548
Cl 0.457 0.468 0.487
Cl 0.912 0.864 0.089
Cl 0.972 0.426 0.576
Cl 0.411 0.795 0.135
Cl 0.098 0.953 0.732
Cl 0.724 0.549 0.168
Cl 0.966 0.617 0.858
Cl 0.591 0.697 0.901
Cl 0.728 0.364 0.927
Cl 0.679 0.351 0.685
Cl 0.093 0.336 0.337
Cl 0.205 0.011 0.970
Cl 0.892 0.036 0.549
Cl 0.322 0.408 0.114
Cs has 9 to 11 Cl at 3.34–4.04 Å; K has 7 or 8 Cl at 3.10–3.68 Å; Hg has 2 or 3 Cl at 2.30–2.85 Å; Au has 2 Cl at 2.28–2.29 Å.

The relaxation of S70 on the coarser k-mesh, printed by the script:
step   energy/eV  volume/Å³  force/(eV/Å)  pressure/GPa  cycles
   1  -859.82312   1282.777        0.2772         0.712       9
   2  -859.79482   1308.596        0.2707         0.384      12
   3   -859.9171   1280.969        0.1084         0.314      13
   4  -859.92449   1281.814        0.0991         0.017      16
   5  -859.93082   1282.091        0.0567        -0.024      15
   6  -859.93442   1281.246        0.0312         0.042      13
   7  -859.92285   1276.518        0.0672         0.209      14
   8  -859.93397   1279.619         0.039         0.088      15

VASP's OSZICAR for S70, on the final 3×3×2 k-mesh:
       N       E                     dE             d eps       ncg     rms          rms(c)
DAV:   1    -0.859930453093E+03   -0.85993E+03   -0.10029E+01  8360   0.150E+01    0.842E+00
DAV:   2    -0.859931298696E+03   -0.84560E-03   -0.69093E-01 10136   0.405E+00    0.544E+00
DAV:   3    -0.859938059308E+03   -0.67606E-02   -0.15332E-01 10656   0.215E+00    0.133E+00
DAV:   4    -0.859938257805E+03   -0.19850E-03   -0.24873E-02 10296   0.943E-01    0.794E-01
DAV:   5    -0.859938421116E+03   -0.16331E-03   -0.56574E-03 10976   0.371E-01    0.334E-01
DAV:   6    -0.859938371832E+03    0.49283E-04   -0.87177E-04 10400   0.263E-01    0.149E-01
DAV:   7    -0.859938397429E+03   -0.25596E-04   -0.28895E-04  9240   0.793E-02    0.406E-02
DAV:   8    -0.859938387212E+03    0.10217E-04   -0.29106E-05  5384   0.449E-02
   1 F= -.85993839E+03 E0= -.85993839E+03  d E =-.369190E-21

S252, as DFT relaxed it:
P1; a 9.409, b 11.484, c 12.345, α 93.0, β 90.2, γ 108.5
Cs 0.062 0.931 0.596
Cs 0.355 0.228 0.290
Cs 0.709 0.578 0.946
K 0.143 0.677 0.834
K 0.598 0.812 0.756
K 0.829 0.348 0.157
K 0.279 0.474 0.050
Hg 0.082 0.801 0.217
Hg 0.555 0.920 0.123
Hg 0.974 0.016 0.011
Hg 0.524 0.947 0.451
Hg 0.442 0.135 0.883
Hg 0.848 0.229 0.774
Hg 0.317 0.344 0.669
Hg 0.758 0.483 0.542
Hg 0.227 0.593 0.436
Au 0.035 0.254 0.502
Au 0.628 0.662 0.341
Cl 0.377 0.539 0.808
Cl 0.937 0.865 0.861
Cl 0.240 0.965 0.105
Cl 0.820 0.643 0.676
Cl 0.354 0.946 0.782
Cl 0.706 0.071 0.949
Cl 0.299 0.736 0.588
Cl 0.769 0.058 0.649
Cl 0.171 0.189 0.786
Cl 0.684 0.817 0.476
Cl 0.411 0.092 0.515
Cl 0.595 0.313 0.737
Cl 0.012 0.087 0.387
Cl 0.734 0.333 0.405
Cl 0.039 0.424 0.613
Cl 0.643 0.084 0.255
Cl 0.152 0.442 0.293
Cl 0.436 0.453 0.514
Cl 0.067 0.215 0.102
Cl 0.581 0.511 0.205
Cl 0.986 0.701 0.385
Cl 0.490 0.289 0.026
Cl 0.044 0.615 0.078
Cl 0.370 0.787 0.295
Cl 0.949 0.397 0.899
Cl 0.461 0.753 0.994
Cl 0.828 0.850 0.151
Cs has 10 Cl at 3.33–3.79 Å; K has 8 or 9 Cl at 3.11–3.59 Å; Hg has 2 to 5 Cl at 2.31–2.93 Å; Au has 2 Cl at 2.28–2.31 Å.

The relaxation of S252 on the coarser k-mesh, printed by the script:
step   energy/eV  volume/Å³  force/(eV/Å)  pressure/GPa  cycles
   1  -859.44664   1262.728        0.2766         0.783       9
   2  -859.42244   1288.139        0.2735         0.418      13
   3  -859.55274   1262.834        0.1331         0.194      17
   4  -859.55492   1266.391        0.1047         0.003      15
   5  -859.56466   1264.784        0.0616         0.028      14
   6  -859.55882   1260.358        0.2678         0.085      18
   7  -859.56619   1261.947        0.0464         0.071      15
   8  -859.56782   1261.809        0.0569         0.082      15
   9   -859.5686   1262.934        0.0382         0.011      13

VASP's OSZICAR for S252, on the final 3×2×2 k-mesh:
       N       E                     dE             d eps       ncg     rms          rms(c)
DAV:   1    -0.859580149002E+03   -0.85958E+03   -0.10292E+01  6800   0.137E+01    0.767E+00
DAV:   2    -0.859578517900E+03    0.16311E-02   -0.69080E-01  8232   0.419E+00    0.508E+00
DAV:   3    -0.859580343643E+03   -0.18257E-02   -0.16534E-01  8288   0.230E+00    0.127E+00
DAV:   4    -0.859580047827E+03    0.29582E-03   -0.40077E-02  7920   0.102E+00    0.910E-01
DAV:   5    -0.859579932388E+03    0.11544E-03   -0.78710E-03  8560   0.415E-01    0.364E-01
DAV:   6    -0.859579747486E+03    0.18490E-03   -0.11358E-03  8136   0.254E-01    0.135E-01
DAV:   7    -0.859579692328E+03    0.55158E-04   -0.28742E-04  6800   0.694E-02    0.572E-02
DAV:   8    -0.859579679306E+03    0.13022E-04   -0.48871E-05  4248   0.465E-02
   1 F= -.85957968E+03 E0= -.85957968E+03  d E =-.936904E-29

S233, as DFT relaxed it:
P1; a 9.411, b 11.508, c 12.373, α 86.7, β 89.3, γ 71.8
Cs 0.932 0.918 0.417
Cs 0.633 0.225 0.721
Cs 0.281 0.571 0.059
K 0.842 0.678 0.169
K 0.392 0.789 0.268
K 0.163 0.331 0.854
K 0.715 0.465 0.962
Hg 0.934 0.788 0.788
Hg 0.444 0.916 0.892
Hg 0.018 0.006 0.998
Hg 0.441 0.947 0.531
Hg 0.545 0.127 0.129
Hg 0.129 0.224 0.229
Hg 0.660 0.339 0.342
Hg 0.228 0.463 0.461
Hg 0.778 0.574 0.568
Au 0.958 0.226 0.519
Au 0.491 0.646 0.746
Cl 0.611 0.530 0.200
Cl 0.053 0.856 0.150
Cl 0.763 0.950 0.894
Cl 0.162 0.626 0.331
Cl 0.624 0.940 0.233
Cl 0.279 0.074 0.054
Cl 0.707 0.717 0.418
Cl 0.211 0.051 0.349
Cl 0.810 0.180 0.231
Cl 0.312 0.805 0.528
Cl 0.582 0.079 0.501
Cl 0.388 0.304 0.275
Cl 0.979 0.062 0.636
Cl 0.256 0.314 0.600
Cl 0.947 0.394 0.402
Cl 0.358 0.074 0.756
Cl 0.850 0.428 0.715
Cl 0.548 0.449 0.498
Cl 0.918 0.206 0.912
Cl 0.373 0.505 0.792
Cl 0.017 0.687 0.622
Cl 0.504 0.281 0.987
Cl 0.948 0.607 0.929
Cl 0.624 0.779 0.708
Cl 0.033 0.396 0.109
Cl 0.532 0.750 0.020
Cl 0.174 0.840 0.865
Cs has 10 Cl at 3.37–3.84 Å; K has 7 to 9 Cl at 3.10–3.64 Å; Hg has 2 to 4 Cl at 2.31–2.85 Å; Au has 2 Cl at 2.27–2.32 Å.

The relaxation of S233 on the coarser k-mesh, printed by the script:
step   energy/eV  volume/Å³  force/(eV/Å)  pressure/GPa  cycles
   1  -859.47123   1271.816        0.2817         0.749       9
   2  -859.44641   1297.411        0.2801         0.397      13
   3  -859.56917   1270.476        0.0508         0.103      16
   4  -859.57399   1271.062        0.0338         0.037      14

VASP's OSZICAR for S233, on the final 3×2×2 k-mesh:
       N       E                     dE             d eps       ncg     rms          rms(c)
DAV:   1    -0.859576815082E+03   -0.85958E+03   -0.10365E+01  6360   0.128E+01    0.664E+00
DAV:   2    -0.859579523368E+03   -0.27083E-02   -0.86323E-01  8632   0.518E+00    0.508E+00
DAV:   3    -0.859577904211E+03    0.16192E-02   -0.16093E-01  8680   0.240E+00    0.215E+00
DAV:   4    -0.859578660230E+03   -0.75602E-03   -0.33458E-02  8192   0.927E-01    0.787E-01
DAV:   5    -0.859578830428E+03   -0.17020E-03   -0.79342E-03  8680   0.371E-01    0.295E-01
DAV:   6    -0.859578425341E+03    0.40509E-03   -0.12882E-03  8144   0.339E-01    0.112E-01
DAV:   7    -0.859578392804E+03    0.32538E-04   -0.60646E-04  6800   0.730E-02    0.781E-02
DAV:   8    -0.859578375399E+03    0.17405E-04   -0.91844E-05  5320   0.815E-02    0.247E-02
DAV:   9    -0.859578376584E+03   -0.11846E-05   -0.72982E-05  4832   0.340E-02
   1 F= -.85957838E+03 E0= -.85957838E+03  d E =-.999185E-39

S280, as DFT relaxed it:
P-1; a 9.430, b 11.499, c 12.359, α 93.5, β 90.3, γ 108.6
Cs 2i 0.846 0.850 0.150
Cs 1h 0.500 0.500 0.500
K 2i 0.937 0.606 0.400
K 2i 0.379 0.730 0.291
Hg 2i 0.879 0.733 0.779
Hg 2i 0.348 0.849 0.670
Hg 2i 0.764 0.941 0.563
Hg 2i 0.555 0.388 0.110
Hg 1c 0.000 0.500 0.000
Au 2i 0.175 0.851 0.959
Cl 2i 0.167 0.460 0.362
Cl 2i 0.720 0.785 0.419
Cl 2i 0.030 0.886 0.662
Cl 2i 0.390 0.237 0.292
Cl 2i 0.142 0.867 0.338
Cl 1f 0.500 0.000 0.500
Cl 2i 0.058 0.641 0.151
Cl 2i 0.562 0.986 0.202
Cl 2i 0.625 0.557 0.238
Cl 2i 0.193 0.015 0.077
Cl 2i 0.473 0.748 0.040
Cl 2i 0.834 0.316 0.158
Cl 2i 0.238 0.385 0.068
Cl 2i 0.746 0.322 0.454
Cs has 10 Cl at 3.36–3.72 Å; K has 8 Cl at 3.15–3.55 Å; Hg has 2 or 4 Cl at 2.31–2.80 Å; Au has 2 Cl at 2.27–2.31 Å.

The relaxation of S280 on the coarser k-mesh, printed by the script:
step   energy/eV  volume/Å³  force/(eV/Å)  pressure/GPa  cycles
   1  -859.42885   1270.162        0.2715         0.737      10
   2  -859.40041   1295.723        0.2668         0.389      13
   3  -859.53184    1267.05        0.0912          0.08      13
   4  -859.53793    1265.93         0.082         0.043      16
   5  -859.54075   1267.537        0.0528         0.022      15
   6  -859.54147   1268.602        0.0909         0.064      15
   7  -859.54303   1266.919        0.0331         0.071      14

VASP's OSZICAR for S280, on the final 3×2×2 k-mesh:
       N       E                     dE             d eps       ncg     rms          rms(c)
DAV:   1    -0.859544749769E+03   -0.85954E+03   -0.10275E+01  6336   0.127E+01    0.698E+00
DAV:   2    -0.859548553486E+03   -0.38037E-02   -0.80277E-01  8408   0.490E+00    0.516E+00
DAV:   3    -0.859550645182E+03   -0.20917E-02   -0.16161E-01  8760   0.244E+00    0.191E+00
DAV:   4    -0.859550982779E+03   -0.33760E-03   -0.30840E-02  8240   0.878E-01    0.761E-01
DAV:   5    -0.859551215509E+03   -0.23273E-03   -0.84820E-03  8712   0.454E-01    0.276E-01
DAV:   6    -0.859550929594E+03    0.28591E-03   -0.14353E-03  8032   0.336E-01    0.934E-02
DAV:   7    -0.859550926788E+03    0.28063E-05   -0.51626E-04  6744   0.649E-02    0.689E-02
DAV:   8    -0.859550918515E+03    0.82730E-05   -0.46447E-05  4272   0.634E-02
   1 F= -.85955092E+03 E0= -.85955092E+03  d E =-.116089E-23

S210, as DFT relaxed it:
P1; a 9.312, b 12.209, c 12.545, α 67.2, β 83.0, γ 84.8
Cs 0.279 0.649 0.082
Cs 0.823 0.841 0.681
Cs 0.367 0.033 0.281
K 0.961 0.044 0.970
K 0.647 0.414 0.037
K 0.685 0.638 0.394
K 0.999 0.269 0.325
Hg 0.210 0.989 0.696
Hg 0.168 0.356 0.991
Hg 0.436 0.693 0.667
Hg 0.791 0.979 0.290
Hg 0.824 0.341 0.681
Hg 0.141 0.664 0.445
Hg 0.505 0.018 0.917
Hg 0.479 0.326 0.373
Hg 0.855 0.703 0.072
Au 0.476 0.365 0.758
Au 0.170 0.316 0.605
Cl 0.034 0.834 0.894
Cl 0.716 0.075 0.792
Cl 0.219 0.545 0.854
Cl 0.227 0.801 0.586
Cl 0.440 0.500 0.575
Cl 0.487 0.246 0.950
Cl 0.347 0.733 0.319
Cl 0.877 0.327 0.863
Cl 0.679 0.950 0.137
Cl 0.612 0.848 0.469
Cl 0.428 0.137 0.510
Cl 0.930 0.607 0.571
Cl 0.010 0.940 0.385
Cl 0.159 0.436 0.413
Cl 0.206 0.181 0.788
Cl 0.940 0.486 0.099
Cl 0.770 0.355 0.500
Cl 0.419 0.880 0.777
Cl 0.300 0.949 0.044
Cl 0.072 0.173 0.114
Cl 0.574 0.509 0.249
Cl 0.967 0.732 0.226
Cl 0.636 0.741 0.978
Cl 0.706 0.195 0.264
Cl 0.633 0.590 0.772
Cl 0.323 0.341 0.182
Cl 0.014 0.092 0.590
Cs has 10 or 11 Cl at 3.41–4.03 Å; K has 7 Cl at 3.06–3.37 Å; Hg has 2 or 4 Cl at 2.33–2.67 Å; Au has 2 Cl at 2.29–2.30 Å.

The relaxation of S210 on the coarser k-mesh, printed by the script:
step   energy/eV  volume/Å³  force/(eV/Å)  pressure/GPa  cycles
   1  -859.44786   1304.112        0.3133         0.714      10
   2  -859.41988   1330.363        0.3086         0.405      12
   3  -859.54258   1299.338        0.0985         0.117      41
   4  -859.54319   1304.668        0.0665        -0.006      15
   5  -859.54879   1302.936        0.0179         0.035      14

VASP's OSZICAR for S210, on the final 3×2×2 k-mesh:
       N       E                     dE             d eps       ncg     rms          rms(c)
DAV:   1    -0.859577119784E+03   -0.85958E+03   -0.10013E+01  6568   0.138E+01    0.795E+00
DAV:   2    -0.859573345151E+03    0.37746E-02   -0.66336E-01  8008   0.410E+00    0.508E+00
DAV:   3    -0.859575995593E+03   -0.26504E-02   -0.16034E-01  8552   0.200E+00    0.121E+00
DAV:   4    -0.859575845717E+03    0.14988E-03   -0.36571E-02  8264   0.100E+00    0.894E-01
DAV:   5    -0.859575716446E+03    0.12927E-03   -0.60774E-03  8672   0.287E-01    0.343E-01
DAV:   6    -0.859575567589E+03    0.14886E-03   -0.76845E-04  7888   0.198E-01    0.145E-01
DAV:   7    -0.859575525836E+03    0.41752E-04   -0.23649E-04  6928   0.754E-02    0.624E-02
DAV:   8    -0.859575488268E+03    0.37569E-04   -0.48226E-05  4560   0.560E-02    0.261E-02
DAV:   9    -0.859575486955E+03    0.13126E-05   -0.94669E-05  5272   0.308E-02
   1 F= -.85957549E+03 E0= -.85957549E+03  d E =-.143621E-36

S6, as DFT relaxed it:
P1; a 9.225, b 9.292, c 15.639, α 101.3, β 96.9, γ 92.7
Cs 0.128 0.396 0.776
Cs 0.603 0.726 0.341
Cs 0.000 0.975 0.927
K 0.718 0.132 0.203
K 0.785 0.497 0.049
K 0.266 0.819 0.626
K 0.462 0.303 0.487
Hg 0.633 0.430 0.778
Hg 0.235 0.001 0.215
Hg 0.414 0.744 0.030
Hg 0.315 0.387 0.099
Hg 0.863 0.063 0.560
Hg 0.099 0.700 0.333
Hg 0.950 0.431 0.475
Hg 0.488 0.119 0.914
Hg 0.774 0.697 0.638
Au 0.639 0.921 0.775
Au 0.082 0.213 0.344
Cl 0.920 0.737 0.492
Cl 0.355 0.060 0.062
Cl 0.241 0.392 0.318
Cl 0.723 0.369 0.383
Cl 0.995 0.956 0.141
Cl 0.790 0.116 0.761
Cl 0.463 0.067 0.304
Cl 0.833 0.562 0.870
Cl 0.285 0.844 0.428
Cl 0.439 0.295 0.685
Cl 0.900 0.564 0.244
Cl 0.808 0.388 0.621
Cl 0.539 0.647 0.556
Cl 0.612 0.015 0.523
Cl 0.080 0.344 0.021
Cl 0.114 0.108 0.599
Cl 0.552 0.415 0.176
Cl 0.002 0.756 0.727
Cl 0.282 0.695 0.185
Cl 0.489 0.731 0.794
Cl 0.468 0.424 0.938
Cl 0.187 0.686 0.946
Cl 0.275 0.058 0.812
Cl 0.923 0.029 0.365
Cl 0.718 0.151 0.004
Cl 0.186 0.476 0.557
Cl 0.650 0.795 0.106
Cs has 8 or 11 Cl at 3.30–4.02 Å; K has 7 or 8 Cl at 3.04–3.57 Å; Hg has 2 to 4 Cl at 2.31–2.84 Å; Au has 2 Cl at 2.29–2.30 Å.

The relaxation of S6 on the coarser k-mesh, printed by the script:
step   energy/eV  volume/Å³  force/(eV/Å)  pressure/GPa  cycles
   1  -860.01289   1301.218        0.2672         0.693       9
   2  -859.98932   1327.403        0.2593         0.361      12
   3  -860.10613   1297.472        0.0406          0.14      14
   4  -860.11013    1301.67        0.0198         0.051      14

VASP's OSZICAR for S6, on the final 3×3×2 k-mesh:
       N       E                     dE             d eps       ncg     rms          rms(c)
DAV:   1    -0.860116307662E+03   -0.86012E+03   -0.10247E+01  8536   0.157E+01    0.921E+00
DAV:   2    -0.860101662766E+03    0.14645E-01   -0.67333E-01 10320   0.422E+00    0.569E+00
DAV:   3    -0.860110740186E+03   -0.90774E-02   -0.17225E-01 10592   0.222E+00    0.113E+00
DAV:   4    -0.860109450717E+03    0.12895E-02   -0.26460E-02 10584   0.110E+00    0.843E-01
DAV:   5    -0.860109635415E+03   -0.18470E-03   -0.69225E-03 11224   0.349E-01    0.338E-01
DAV:   6    -0.860109623215E+03    0.12200E-04   -0.89558E-04 10464   0.266E-01    0.181E-01
DAV:   7    -0.860109649536E+03   -0.26321E-04   -0.38897E-04  9632   0.116E-01    0.520E-02
DAV:   8    -0.860109630120E+03    0.19416E-04   -0.44329E-05  5424   0.479E-02    0.224E-02
DAV:   9    -0.860109628969E+03    0.11516E-05   -0.35658E-05  5096   0.275E-02
   1 F= -.86010963E+03 E0= -.86010963E+03  d E =-.771245E-28

S8, as DFT relaxed it:
P1; a 9.204, b 9.409, c 15.512, α 101.0, β 97.2, γ 93.6
Cs 0.132 0.369 0.770
Cs 0.589 0.681 0.337
Cs 0.269 0.809 0.635
K 0.695 0.087 0.180
K 0.913 0.576 0.055
K 0.009 0.956 0.928
K 0.446 0.253 0.479
Hg 0.226 0.954 0.202
Hg 0.399 0.690 0.017
Hg 0.669 0.182 0.724
Hg 0.303 0.334 0.097
Hg 0.866 0.002 0.534
Hg 0.080 0.649 0.328
Hg 0.949 0.384 0.467
Hg 0.479 0.097 0.913
Hg 0.762 0.636 0.654
Au 0.648 0.597 0.836
Au 0.060 0.150 0.331
Cl 0.906 0.698 0.499
Cl 0.354 0.015 0.056
Cl 0.219 0.336 0.312
Cl 0.720 0.313 0.378
Cl 0.984 0.922 0.121
Cl 0.442 0.265 0.685
Cl 0.453 0.019 0.297
Cl 0.802 0.422 0.859
Cl 0.273 0.795 0.417
Cl 0.487 0.769 0.827
Cl 0.878 0.515 0.240
Cl 0.810 0.333 0.613
Cl 0.536 0.593 0.563
Cl 0.608 0.969 0.524
Cl 0.061 0.286 0.024
Cl 0.113 0.092 0.566
Cl 0.535 0.369 0.182
Cl 0.986 0.703 0.747
Cl 0.248 0.651 0.175
Cl 0.859 0.035 0.747
Cl 0.432 0.396 0.947
Cl 0.156 0.665 0.941
Cl 0.247 0.050 0.823
Cl 0.898 0.960 0.341
Cl 0.723 0.117 0.981
Cl 0.185 0.448 0.547
Cl 0.633 0.746 0.102
Cs has 8 to 11 Cl at 3.36–3.88 Å; K has 7 or 8 Cl at 3.08–3.67 Å; Hg has 2 to 4 Cl at 2.30–2.82 Å; Au has 2 Cl at 2.27–2.30 Å.

The relaxation of S8 on the coarser k-mesh, printed by the script:
step   energy/eV  volume/Å³  force/(eV/Å)  pressure/GPa  cycles
   1  -859.88261    1311.44        0.2855          0.68      10
   2  -859.84952   1337.828         0.278         0.369      13
   3  -859.98898   1304.687        0.0821         0.236      15
   4  -860.00174   1302.746         0.033         0.062      15

VASP's OSZICAR for S8, on the final 3×3×2 k-mesh:
       N       E                     dE             d eps       ncg     rms          rms(c)
DAV:   1    -0.860032241040E+03   -0.86003E+03   -0.10814E+01  8808   0.173E+01    0.100E+01
DAV:   2    -0.859994884356E+03    0.37357E-01   -0.72968E-01 10168   0.512E+00    0.592E+00
DAV:   3    -0.860002872765E+03   -0.79884E-02   -0.24649E-01 10592   0.295E+00    0.134E+00
DAV:   4    -0.860000786821E+03    0.20859E-02   -0.51748E-02 10352   0.146E+00    0.107E+00
DAV:   5    -0.860000879473E+03   -0.92652E-04   -0.11134E-02 11176   0.432E-01    0.431E-01
DAV:   6    -0.860000845105E+03    0.34368E-04   -0.98307E-04 10144   0.277E-01    0.203E-01
DAV:   7    -0.860000822304E+03    0.22800E-04   -0.46149E-04  9816   0.126E-01    0.647E-02
DAV:   8    -0.860000790373E+03    0.31931E-04   -0.12612E-04  7392   0.824E-02    0.329E-02
DAV:   9    -0.860000790087E+03    0.28571E-06   -0.66208E-05  6080   0.342E-02
   1 F= -.86000079E+03 E0= -.86000079E+03  d E =-.678219E-17

S9, as DFT relaxed it:
P1; a 9.171, b 9.352, c 15.606, α 100.7, β 96.1, γ 95.4
Cs 0.120 0.364 0.761
Cs 0.583 0.677 0.336
Cs 0.988 0.940 0.926
K 0.715 0.110 0.174
K 0.940 0.575 0.066
K 0.270 0.791 0.621
K 0.473 0.259 0.476
Hg 0.621 0.395 0.776
Hg 0.262 0.961 0.203
Hg 0.424 0.704 0.004
Hg 0.343 0.354 0.094
Hg 0.838 0.041 0.565
Hg 0.052 0.877 0.383
Hg 0.956 0.410 0.445
Hg 0.493 0.099 0.901
Hg 0.770 0.652 0.634
Au 0.639 0.885 0.768
Au 0.096 0.453 0.284
Cl 0.903 0.713 0.491
Cl 0.375 0.028 0.055
Cl 0.273 0.300 0.296
Cl 0.926 0.610 0.261
Cl 0.009 0.931 0.148
Cl 0.829 0.520 0.865
Cl 0.488 0.016 0.296
Cl 0.797 0.082 0.753
Cl 0.270 0.779 0.416
Cl 0.433 0.259 0.675
Cl 0.867 0.024 0.359
Cl 0.806 0.348 0.601
Cl 0.531 0.598 0.556
Cl 0.585 0.968 0.527
Cl 0.093 0.293 0.038
Cl 0.098 0.071 0.583
Cl 0.591 0.410 0.154
Cl 0.999 0.721 0.723
Cl 0.296 0.661 0.160
Cl 0.483 0.694 0.790
Cl 0.439 0.395 0.920
Cl 0.178 0.656 0.934
Cl 0.272 0.019 0.807
Cl 0.722 0.344 0.361
Cl 0.730 0.167 0.981
Cl 0.184 0.442 0.534
Cl 0.673 0.777 0.059
Cs has 9 or 10 Cl at 3.33–3.96 Å; K has 7 to 9 Cl at 3.03–3.77 Å; Hg has 2 to 4 Cl at 2.31–2.81 Å; Au has 2 Cl at 2.28–2.29 Å.

The relaxation of S9 on the coarser k-mesh, printed by the script:
step   energy/eV  volume/Å³  force/(eV/Å)  pressure/GPa  cycles
   1  -859.90698    1305.66        0.2673         0.686       9
   2  -859.89148   1279.704        0.2723         1.031      13
   3  -860.01446   1298.273        0.0854         0.085      16
   4  -860.00794   1295.454        0.0802         0.059      15
   5  -860.02124   1297.296        0.0431         0.065      15
   6   -860.0254   1298.618        0.0318         0.075      15

VASP's OSZICAR for S9, on the final 3×3×2 k-mesh:
       N       E                     dE             d eps       ncg     rms          rms(c)
DAV:   1    -0.860046686536E+03   -0.86005E+03   -0.10705E+01  8904   0.165E+01    0.946E+00
DAV:   2    -0.860018518318E+03    0.28168E-01   -0.66917E-01 10296   0.458E+00    0.581E+00
DAV:   3    -0.860028455117E+03   -0.99368E-02   -0.20849E-01 10776   0.249E+00    0.132E+00
DAV:   4    -0.860026178758E+03    0.22764E-02   -0.35610E-02 10624   0.122E+00    0.102E+00
DAV:   5    -0.860026396062E+03   -0.21730E-03   -0.94271E-03 11040   0.430E-01    0.323E-01
DAV:   6    -0.860026360660E+03    0.35401E-04   -0.95092E-04 10432   0.262E-01    0.163E-01
DAV:   7    -0.860026401742E+03   -0.41082E-04   -0.33509E-04  9288   0.958E-02    0.502E-02
DAV:   8    -0.860026388502E+03    0.13241E-04   -0.35807E-05  5272   0.523E-02
   1 F= -.86002639E+03 E0= -.86002639E+03  d E =-.146395E-13

S11, as DFT relaxed it:
P1; a 9.204, b 9.288, c 15.651, α 101.3, β 96.8, γ 92.8
Cs 0.117 0.371 0.776
Cs 0.590 0.698 0.340
Cs 0.989 0.955 0.921
K 0.706 0.112 0.195
K 0.932 0.599 0.072
K 0.259 0.796 0.627
K 0.453 0.276 0.488
Hg 0.620 0.404 0.784
Hg 0.232 0.981 0.212
Hg 0.409 0.709 0.029
Hg 0.317 0.352 0.093
Hg 0.854 0.036 0.556
Hg 0.088 0.669 0.339
Hg 0.940 0.402 0.477
Hg 0.488 0.099 0.911
Hg 0.766 0.668 0.638
Au 0.629 0.889 0.773
Au 0.075 0.184 0.343
Cl 0.908 0.711 0.493
Cl 0.356 0.030 0.060
Cl 0.236 0.366 0.321
Cl 0.714 0.337 0.384
Cl 0.989 0.946 0.136
Cl 0.432 0.267 0.687
Cl 0.458 0.040 0.303
Cl 0.822 0.537 0.874
Cl 0.277 0.818 0.430
Cl 0.477 0.703 0.797
Cl 0.892 0.531 0.249
Cl 0.798 0.361 0.622
Cl 0.529 0.620 0.558
Cl 0.603 0.987 0.521
Cl 0.077 0.311 0.022
Cl 0.106 0.084 0.596
Cl 0.547 0.395 0.176
Cl 0.996 0.726 0.726
Cl 0.258 0.673 0.183
Cl 0.778 0.082 0.754
Cl 0.447 0.404 0.935
Cl 0.175 0.665 0.947
Cl 0.271 0.033 0.813
Cl 0.914 0.998 0.360
Cl 0.717 0.150 0.999
Cl 0.177 0.452 0.557
Cl 0.645 0.766 0.106
Cs has 8 or 11 Cl at 3.33–4.06 Å; K has 7 or 8 Cl at 3.03–3.60 Å; Hg has 2 or 3 Cl at 2.31–2.83 Å; Au has 2 Cl at 2.29 Å.

The relaxation of S11 on the coarser k-mesh, printed by the script:
step   energy/eV  volume/Å³  force/(eV/Å)  pressure/GPa  cycles
   1  -859.98145   1303.218        0.2714          0.69       9
   2  -859.95767   1329.439        0.2648         0.362      13
   3   -860.0746    1300.12        0.0578         0.122      14
   4  -860.07906   1303.251        0.0459         0.044      14
   5  -860.08149   1302.315        0.0193         0.011      12
   6  -860.05971   1292.461        0.1142         0.171      16
   7  -860.08077   1299.247        0.0363         0.091      15

VASP's OSZICAR for S11, on the final 3×3×2 k-mesh:
       N       E                     dE             d eps       ncg     rms          rms(c)
DAV:   1    -0.860098266914E+03   -0.86010E+03   -0.10449E+01  8688   0.164E+01    0.962E+00
DAV:   2    -0.860071517552E+03    0.26749E-01   -0.67149E-01 10064   0.458E+00    0.576E+00
DAV:   3    -0.860082447741E+03   -0.10930E-01   -0.20714E-01 10560   0.254E+00    0.117E+00
DAV:   4    -0.860079911691E+03    0.25361E-02   -0.33373E-02 10560   0.128E+00    0.942E-01
DAV:   5    -0.860080226215E+03   -0.31452E-03   -0.95547E-03 11320   0.392E-01    0.357E-01
DAV:   6    -0.860080219507E+03    0.67080E-05   -0.10502E-03 10360   0.295E-01    0.193E-01
DAV:   7    -0.860080233519E+03   -0.14012E-04   -0.46860E-04  9584   0.134E-01    0.535E-02
DAV:   8    -0.860080212327E+03    0.21192E-04   -0.85646E-05  6520   0.644E-02    0.253E-02
DAV:   9    -0.860080211643E+03    0.68465E-06   -0.29084E-05  4848   0.299E-02
   1 F= -.86008021E+03 E0= -.86008021E+03  d E =-.178457E-28

S15, as DFT relaxed it:
P1; a 9.215, b 9.359, c 15.589, α 100.7, β 98.1, γ 93.0
Cs 0.127 0.355 0.763
Cs 0.583 0.674 0.336
Cs 0.289 0.810 0.639
K 0.697 0.087 0.185
K 0.914 0.575 0.060
K 0.965 0.936 0.912
K 0.449 0.244 0.485
Hg 0.219 0.958 0.205
Hg 0.389 0.708 0.032
Hg 0.680 0.266 0.757
Hg 0.296 0.331 0.104
Hg 0.854 0.013 0.550
Hg 0.071 0.660 0.336
Hg 0.944 0.382 0.466
Hg 0.478 0.067 0.909
Hg 0.767 0.643 0.641
Au 0.515 0.591 0.870
Au 0.065 0.154 0.329
Cl 0.907 0.692 0.491
Cl 0.364 0.016 0.063
Cl 0.224 0.338 0.310
Cl 0.714 0.308 0.377
Cl 0.983 0.924 0.116
Cl 0.433 0.201 0.684
Cl 0.449 0.017 0.298
Cl 0.826 0.459 0.862
Cl 0.273 0.800 0.419
Cl 0.589 0.785 0.812
Cl 0.879 0.515 0.243
Cl 0.798 0.333 0.610
Cl 0.534 0.586 0.555
Cl 0.601 0.956 0.519
Cl 0.061 0.279 0.025
Cl 0.104 0.084 0.569
Cl 0.539 0.375 0.169
Cl 0.989 0.705 0.736
Cl 0.244 0.649 0.176
Cl 0.843 0.051 0.744
Cl 0.440 0.396 0.928
Cl 0.154 0.666 0.941
Cl 0.240 0.027 0.831
Cl 0.905 0.965 0.341
Cl 0.717 0.127 0.982
Cl 0.182 0.442 0.546
Cl 0.630 0.743 0.113
Cs has 10 or 11 Cl at 3.39–3.95 Å; K has 7 or 8 Cl at 3.05–3.68 Å; Hg has 2 or 4 Cl at 2.30–2.83 Å; Au has 2 Cl at 2.29–2.30 Å.

The relaxation of S15 on the coarser k-mesh, printed by the script:
step   energy/eV  volume/Å³  force/(eV/Å)  pressure/GPa  cycles
   1  -859.89846   1302.692        0.2775         0.691       9
   2  -859.87448    1328.91        0.2719         0.349      13
   3  -859.98828   1302.591        0.0383         0.097      15
   4  -859.99179   1303.426        0.0213         0.028      12

VASP's OSZICAR for S15, on the final 3×3×2 k-mesh:
       N       E                     dE             d eps       ncg     rms          rms(c)
DAV:   1    -0.860004413799E+03   -0.86000E+03   -0.10213E+01  8624   0.169E+01    0.971E+00
DAV:   2    -0.859983012146E+03    0.21402E-01   -0.67010E-01 10264   0.455E+00    0.577E+00
DAV:   3    -0.859992218201E+03   -0.92061E-02   -0.20264E-01 10600   0.272E+00    0.113E+00
DAV:   4    -0.859990328379E+03    0.18898E-02   -0.37265E-02 10616   0.137E+00    0.925E-01
DAV:   5    -0.859990629292E+03   -0.30091E-03   -0.10008E-02 11184   0.392E-01    0.398E-01
DAV:   6    -0.859990616944E+03    0.12348E-04   -0.13224E-03 10472   0.357E-01    0.213E-01
DAV:   7    -0.859990603025E+03    0.13919E-04   -0.59519E-04  9816   0.151E-01    0.650E-02
DAV:   8    -0.859990568922E+03    0.34103E-04   -0.11674E-04  7072   0.696E-02    0.241E-02
DAV:   9    -0.859990567361E+03    0.15610E-05   -0.43337E-05  5064   0.275E-02
   1 F= -.85999057E+03 E0= -.85999057E+03  d E =-.671603-104

S19, as DFT relaxed it:
P1; a 9.278, b 9.414, c 15.430, α 100.2, β 98.3, γ 94.7
Cs 0.678 0.069 0.214
Cs 0.116 0.373 0.793
Cs 0.961 0.933 0.915
K 0.787 0.503 0.071
K 0.557 0.639 0.369
K 0.274 0.794 0.630
K 0.439 0.243 0.503
Hg 0.575 0.441 0.798
Hg 0.219 0.882 0.171
Hg 0.408 0.715 0.977
Hg 0.304 0.338 0.106
Hg 0.857 0.014 0.524
Hg 0.021 0.780 0.344
Hg 0.944 0.387 0.454
Hg 0.489 0.094 0.909
Hg 0.771 0.663 0.643
Au 0.728 0.129 0.689
Au 0.178 0.297 0.275
Cl 0.888 0.707 0.488
Cl 0.352 0.037 0.056
Cl 0.351 0.144 0.299
Cl 0.998 0.447 0.261
Cl 0.996 0.974 0.143
Cl 0.411 0.256 0.697
Cl 0.694 0.347 0.396
Cl 0.815 0.531 0.872
Cl 0.263 0.807 0.417
Cl 0.405 0.655 0.794
Cl 0.791 0.734 0.251
Cl 0.791 0.330 0.630
Cl 0.529 0.600 0.569
Cl 0.611 0.973 0.449
Cl 0.069 0.307 0.022
Cl 0.083 0.059 0.623
Cl 0.542 0.406 0.188
Cl 0.007 0.701 0.724
Cl 0.410 0.741 0.197
Cl 0.658 0.930 0.744
Cl 0.447 0.404 0.951
Cl 0.155 0.665 0.981
Cl 0.267 0.009 0.817
Cl 0.986 0.090 0.387
Cl 0.724 0.168 0.989
Cl 0.181 0.449 0.535
Cl 0.660 0.793 0.019
Cs has 10 or 11 Cl at 3.41–4.00 Å; K has 7 or 8 Cl at 3.04–3.75 Å; Hg has 2 or 3 Cl at 2.32–2.78 Å; Au has 2 Cl at 2.28–2.30 Å.

The relaxation of S19 on the coarser k-mesh, printed by the script:
step   energy/eV  volume/Å³  force/(eV/Å)  pressure/GPa  cycles
   1  -859.81352   1308.747         0.267         0.683       9
   2  -859.78636   1335.086        0.2643         0.359      11
   3  -859.90596   1303.403        0.1443         0.177      13
   4  -859.90355   1311.463        0.0819        -0.044      16
   5  -859.91362   1309.983        0.0474         0.032      14
   6  -859.91325   1305.003        0.0619         0.135      16
   7  -859.91697   1305.976        0.0229         0.046      13
   8  -859.90773   1301.709        0.0822         0.079      15
   9  -859.91649   1304.538        0.0241         0.069      13

VASP's OSZICAR for S19, on the final 3×3×2 k-mesh:
       N       E                     dE             d eps       ncg     rms          rms(c)
DAV:   1    -0.859911610705E+03   -0.85991E+03   -0.10074E+01  8488   0.155E+01    0.885E+00
DAV:   2    -0.859909110434E+03    0.25003E-02   -0.68822E-01 10224   0.411E+00    0.559E+00
DAV:   3    -0.859916846201E+03   -0.77358E-02   -0.15471E-01 10688   0.207E+00    0.114E+00
DAV:   4    -0.859917034560E+03   -0.18836E-03   -0.29020E-02 10696   0.963E-01    0.799E-01
DAV:   5    -0.859917001226E+03    0.33334E-04   -0.51776E-03 11112   0.312E-01    0.370E-01
DAV:   6    -0.859916985456E+03    0.15770E-04   -0.65297E-04 10432   0.194E-01    0.175E-01
DAV:   7    -0.859916989583E+03   -0.41273E-05   -0.30328E-04  9424   0.987E-02    0.494E-02
DAV:   8    -0.859916970744E+03    0.18839E-04   -0.47264E-05  5456   0.504E-02    0.246E-02
DAV:   9    -0.859916968284E+03    0.24603E-05   -0.57182E-05  5912   0.297E-02
   1 F= -.85991697E+03 E0= -.85991697E+03  d E =-.145231E-79

AuCl, as DFT relaxed it:
I41/amd (origin choice 1); a 6.728, b 6.728, c 8.603, α 90.0, β 90.0, γ 90.0
Au 8c 0.250 0.500 0.375
Cl 8e 0.000 0.000 0.691
Au has 2 Cl at 2.31 Å.

The relaxation of AuCl on the coarser k-mesh, printed by the script:
step   energy/eV  volume/Å³  force/(eV/Å)  pressure/GPa  cycles
   1  -223.06669    207.468        0.0081        -1.062       9
   2  -223.09241    203.345        0.0059        -0.712      13
   3  -223.11717     194.03        0.0166         0.077      11
   4  -223.11736    194.714         0.004         0.056      12

VASP's OSZICAR for AuCl, on the final 5×5×5 k-mesh:
       N       E                     dE             d eps       ncg     rms          rms(c)
DAV:   1    -0.223147315204E+03   -0.22315E+03   -0.23739E+00  3608   0.136E+01    0.708E+00
DAV:   2    -0.223122004791E+03    0.25310E-01   -0.15082E-01  4432   0.593E+00    0.520E+00
DAV:   3    -0.223126743740E+03   -0.47389E-02   -0.70839E-02  4264   0.259E+00    0.400E-01
DAV:   4    -0.223122301303E+03    0.44424E-02   -0.21450E-02  4216   0.241E+00    0.156E-01
DAV:   5    -0.223122508851E+03   -0.20755E-03   -0.27583E-03  3936   0.464E-01    0.854E-02
DAV:   6    -0.223122517898E+03   -0.90476E-05   -0.20578E-04  4568   0.178E-01    0.457E-02
DAV:   7    -0.223122526657E+03   -0.87589E-05   -0.21478E-05  3240   0.475E-02    0.163E-02
DAV:   8    -0.223122529050E+03   -0.23925E-05   -0.90107E-07  1872   0.174E-02
   1 F= -.22312253E+03 E0= -.22312253E+03  d E =-.193102E-87

HgCl, as DFT relaxed it:
I4/mmm; a 4.422, b 4.422, c 11.005, α 90.0, β 90.0, γ 90.0
Hg 4e 0.000 0.000 0.884
Cl 4e 0.000 0.000 0.661
Hg has 1 Cl at 2.45 Å.

The relaxation of HgCl on the coarser k-mesh, printed by the script:
step   energy/eV  volume/Å³  force/(eV/Å)  pressure/GPa  cycles
   1  -111.74606    113.085        0.0287        -0.941       9
   2  -111.75765    110.835        0.0327        -0.588      10
   3  -111.76448    106.713        0.0115         0.261      10
   4  -111.76488    107.581        0.0006         0.071      11

VASP's OSZICAR for HgCl, on the final 6×6×4 k-mesh:
       N       E                     dE             d eps       ncg     rms          rms(c)
DAV:   1    -0.111778178137E+03   -0.11178E+03   -0.10025E+00  4064   0.128E+01    0.172E+00
DAV:   2    -0.111765368930E+03    0.12809E-01   -0.71403E-02  5440   0.359E+00    0.956E-01
DAV:   3    -0.111765305532E+03    0.63399E-04   -0.11256E-02  5376   0.108E+00    0.338E-01
DAV:   4    -0.111765363725E+03   -0.58194E-04   -0.91755E-04  5072   0.455E-01    0.143E-01
DAV:   5    -0.111765351545E+03    0.12180E-04   -0.13809E-04  4832   0.961E-02    0.141E-02
DAV:   6    -0.111765354178E+03   -0.26332E-05   -0.58133E-06  4264   0.291E-02    0.709E-03
DAV:   7    -0.111765354724E+03   -0.54575E-06   -0.18436E-06  3208   0.997E-03
   1 F= -.11176535E+03 E0= -.11176535E+03  d E =-.679664E-20

KAuCl3, as DFT relaxed it:
R-3c; a 7.134, b 7.134, c 17.266, α 90.0, β 90.0, γ 120.0
K 6a 0.333 0.667 0.917
Au 6b 0.000 0.000 0.000
Cl 18e 0.000 0.538 0.250
K has 12 Cl at 3.30–3.84 Å; Au has 6 Cl at 2.53 Å.

The relaxation of KAuCl3 on the coarser k-mesh, printed by the script:
step   energy/eV  volume/Å³  force/(eV/Å)  pressure/GPa  cycles
   1  -161.27868    260.087        0.0129        -0.813       9
   2  -161.29661     254.92        0.0186         0.018      12
   3  -161.30401    253.431        0.0058         0.078      13
   4  -161.30466    253.704        0.0025         0.073      12

VASP's OSZICAR for KAuCl3, on the final 6×6×6 k-mesh:
       N       E                     dE             d eps       ncg     rms          rms(c)
DAV:   1    -0.161258791344E+03   -0.16126E+03   -0.23470E+00  5888   0.134E+01    0.735E+00
DAV:   2    -0.161257924560E+03    0.86678E-03   -0.10895E-01  7320   0.446E+00    0.495E+00
DAV:   3    -0.161263993912E+03   -0.60694E-02   -0.45898E-02  7352   0.257E+00    0.526E-01
DAV:   4    -0.161260661831E+03    0.33321E-02   -0.12531E-02  7352   0.190E+00    0.263E-01
DAV:   5    -0.161261015720E+03   -0.35389E-03   -0.43010E-03  7040   0.322E-01    0.817E-02
DAV:   6    -0.161260964159E+03    0.51561E-04   -0.42513E-04  7280   0.414E-01    0.530E-02
DAV:   7    -0.161260974534E+03   -0.10376E-04   -0.98093E-05  5792   0.726E-02    0.154E-02
DAV:   8    -0.161260971124E+03    0.34106E-05   -0.61982E-06  3944   0.639E-02    0.365E-03
DAV:   9    -0.161260972216E+03   -0.10925E-05   -0.12574E-05  4536   0.225E-02
   1 F= -.16126097E+03 E0= -.16125587E+03  d E =-.102047E-01

Cs3Au3Cl8, as DFT relaxed it:
C2/c; a 12.350, b 7.564, c 18.010, α 90.0, β 97.1, γ 90.0
Cs 4e 0.500 0.513 0.250
Cs 8f 0.681 0.006 0.078
Au 4a 0.000 0.000 0.500
Au 8f 0.630 0.013 0.316
Cl 8f 0.711 0.780 0.748
Cl 8f 0.565 0.195 0.892
Cl 8f 0.436 0.281 0.075
Cl 8f 0.834 0.004 0.423
Cs has 10 or 11 Cl at 3.39–3.94 Å; Au has 2 or 4 Cl at 2.29–2.34 Å.

The relaxation of Cs3Au3Cl8 on the coarser k-mesh, printed by the script:
step   energy/eV  volume/Å³  force/(eV/Å)  pressure/GPa  cycles
   1  -582.64711    885.009        0.1184        -0.846       9
   2  -582.71828    867.424        0.1154         -0.57      13
   3  -582.79293    839.557         0.033         0.006      12
   4  -582.79488    834.797        0.0181         0.081      11

VASP's OSZICAR for Cs3Au3Cl8, on the final 4×4×2 k-mesh:
       N       E                     dE             d eps       ncg     rms          rms(c)
DAV:   1    -0.582838552445E+03   -0.58284E+03   -0.76452E+00  7112   0.112E+01    0.914E+00
DAV:   2    -0.582773580067E+03    0.64972E-01   -0.44767E-01  8296   0.777E+00    0.703E+00
DAV:   3    -0.582787633958E+03   -0.14054E-01   -0.27678E-01  9224   0.321E+00    0.219E+00
DAV:   4    -0.582778606492E+03    0.90275E-02   -0.61615E-02  8696   0.264E+00    0.785E-01
DAV:   5    -0.582779338099E+03   -0.73161E-03   -0.12335E-02  8552   0.672E-01    0.275E-01
DAV:   6    -0.582779451776E+03   -0.11368E-03   -0.13415E-03  8848   0.237E-01    0.243E-01
DAV:   7    -0.582779483463E+03   -0.31687E-04   -0.26634E-04  7856   0.190E-01    0.639E-02
DAV:   8    -0.582779460119E+03    0.23344E-04   -0.51853E-05  5984   0.971E-02    0.343E-02
DAV:   9    -0.582779459671E+03    0.44713E-06   -0.10643E-05  4112   0.230E-02
   1 F= -.58277946E+03 E0= -.58277946E+03  d E =-.331206E-22

K3Au3Cl8, as DFT relaxed it:
C2/c; a 11.455, b 7.322, c 17.717, α 90.0, β 98.9, γ 90.0
K 4e 0.500 0.471 0.250
K 8f 0.684 0.006 0.082
Au 4a 0.000 0.000 0.500
Au 8f 0.609 0.993 0.305
Cl 8f 0.712 0.795 0.744
Cl 8f 0.525 0.226 0.873
Cl 8f 0.433 0.269 0.075
Cl 8f 0.809 0.959 0.435
K has 7 or 8 Cl at 3.10–3.71 Å; Au has 2 or 4 Cl at 2.31–2.35 Å.

The relaxation of K3Au3Cl8 on the coarser k-mesh, printed by the script:
step   energy/eV  volume/Å³  force/(eV/Å)  pressure/GPa  cycles
   1  -472.29502    767.147        0.1225         -0.92      10
   2   -472.3524    751.899        0.1234          -0.6      13
   3  -472.39482    738.198        0.0412        -0.119      11
   4  -472.39703    733.916        0.0072          0.07      14

VASP's OSZICAR for K3Au3Cl8, on the final 4×4×2 k-mesh:
       N       E                     dE             d eps       ncg     rms          rms(c)
DAV:   1    -0.472328830786E+03   -0.47233E+03   -0.56239E+00  7072   0.120E+01    0.750E+00
DAV:   2    -0.472334769999E+03   -0.59392E-02   -0.32721E-01  8872   0.380E+00    0.531E+00
DAV:   3    -0.472344423709E+03   -0.96537E-02   -0.81007E-02  9248   0.203E+00    0.114E+00
DAV:   4    -0.472343116115E+03    0.13076E-02   -0.11382E-02  8152   0.107E+00    0.536E-01
DAV:   5    -0.472342715627E+03    0.40049E-03   -0.52061E-03  8944   0.407E-01    0.205E-01
DAV:   6    -0.472342793517E+03   -0.77890E-04   -0.96383E-04  7928   0.257E-01    0.149E-01
DAV:   7    -0.472342793224E+03    0.29266E-06   -0.65107E-05  6456   0.627E-02
   1 F= -.47234279E+03 E0= -.47234279E+03  d E =-.180413E-13

CsHg3Cl7, as DFT relaxed it:
C2/m; a 8.717, b 10.636, c 6.606, α 90.0, β 93.1, γ 90.0
Cs 2d 0.500 0.000 0.500
Hg 4g 0.500 0.735 0.000
Hg 2c 0.000 0.000 0.500
Cl 4i 0.850 0.000 0.783
Cl 8j 0.668 0.288 0.731
Cl 2b 0.500 0.000 0.000
Cs has 8 Cl at 3.30–3.69 Å; Hg has 2 or 3 Cl at 2.33–2.82 Å.

The relaxation of CsHg3Cl7 on the coarser k-mesh, printed by the script:
step   energy/eV  volume/Å³  force/(eV/Å)  pressure/GPa  cycles
   1  -224.56409     340.28        0.0579        -0.707       8
   2  -224.60291    333.502        0.0482        -0.572      11
   3  -224.65011    326.102        0.0353        -0.441      10
   4  -224.68819    319.429        0.0327        -0.295      10
   5  -224.71519    312.876        0.0356        -0.109      10
   6  -224.72668    305.982        0.0348         0.138      11
   7  -224.72727    305.748         0.016         0.105      12

VASP's OSZICAR for CsHg3Cl7, on the final 4×4×4 k-mesh:
       N       E                     dE             d eps       ncg     rms          rms(c)
DAV:   1    -0.224728760562E+03   -0.22473E+03   -0.22594E+00  4169   0.114E+01    0.250E+00
DAV:   2    -0.224727161514E+03    0.15990E-02   -0.13320E-01  5824   0.296E+00    0.184E+00
DAV:   3    -0.224727393337E+03   -0.23182E-03   -0.16662E-02  5318   0.920E-01    0.726E-01
DAV:   4    -0.224727764320E+03   -0.37098E-03   -0.22073E-03  5592   0.343E-01    0.274E-01
DAV:   5    -0.224727831133E+03   -0.66813E-04   -0.30091E-04  4788   0.927E-02    0.435E-02
DAV:   6    -0.224727835037E+03   -0.39037E-05   -0.31423E-05  5320   0.679E-02    0.227E-02
DAV:   7    -0.224727841425E+03   -0.63883E-05   -0.85730E-06  3418   0.172E-02    0.119E-02
DAV:   8    -0.224727842276E+03   -0.85100E-06   -0.19265E-06  2704   0.116E-02
   1 F= -.22472784E+03 E0= -.22472784E+03  d E =-.310962E-13

KHg3Cl7, as DFT relaxed it:
C2/m; a 8.657, b 10.938, c 6.260, α 90.0, β 98.4, γ 90.0
K 2d 0.500 0.000 0.500
Hg 4g 0.500 0.740 0.000
Hg 2c 0.000 0.000 0.500
Cl 4i 0.157 0.000 0.227
Cl 8j 0.343 0.278 0.277
Cl 2b 0.500 0.000 0.000
K has 8 Cl at 3.13–3.54 Å; Hg has 2 or 3 Cl at 2.34–2.84 Å.

The relaxation of KHg3Cl7 on the coarser k-mesh, printed by the script:
step   energy/eV  volume/Å³  force/(eV/Å)  pressure/GPa  cycles
   1  -206.27177    315.777        0.0597        -0.804       9
   2  -206.30583    309.489        0.0493        -0.619      11
   3  -206.34062    303.205        0.0338        -0.432      11
   4  -206.35903    296.283        0.0233        -0.093      12
   5  -206.36071    293.217        0.0101         0.091      11

VASP's OSZICAR for KHg3Cl7, on the final 4×4×4 k-mesh:
       N       E                     dE             d eps       ncg     rms          rms(c)
DAV:   1    -0.206364982924E+03   -0.20636E+03   -0.24058E+00  4529   0.123E+01    0.262E+00
DAV:   2    -0.206358593803E+03    0.63891E-02   -0.14160E-01  6192   0.350E+00    0.184E+00
DAV:   3    -0.206360734584E+03   -0.21408E-02   -0.23199E-02  5460   0.124E+00    0.657E-01
DAV:   4    -0.206360775534E+03   -0.40950E-04   -0.32136E-03  5800   0.701E-01    0.402E-01
DAV:   5    -0.206360918510E+03   -0.14298E-03   -0.74339E-04  4544   0.137E-01    0.101E-01
DAV:   6    -0.206360885869E+03    0.32641E-04   -0.14691E-04  5464   0.162E-01    0.473E-02
DAV:   7    -0.206360891682E+03   -0.58128E-05   -0.50598E-05  5392   0.418E-02    0.398E-02
DAV:   8    -0.206360889619E+03    0.20624E-05   -0.36998E-06  2744   0.270E-02
   1 F= -.20636089E+03 E0= -.20636089E+03  d E =-.190185E-20

K2Hg3Cl8, as DFT relaxed it:
C2/m; a 14.301, b 10.133, c 5.450, α 90.0, β 105.1, γ 90.0
K 4i 0.231 0.500 0.492
Hg 2c 0.000 0.000 0.500
Hg 4g 0.000 0.699 0.000
Cl 4i 0.889 0.500 0.101
Cl 4i 0.382 0.500 0.113
Cl 8j 0.113 0.237 0.391
K has 8 Cl at 3.12–3.51 Å; Hg has 2 or 4 Cl at 2.33–2.71 Å.

The relaxation of K2Hg3Cl8 on the coarser k-mesh, printed by the script:
step   energy/eV  volume/Å³  force/(eV/Å)  pressure/GPa  cycles
   1   -224.5725    416.275        0.0873         -0.57      10
   2  -224.60338     407.99        0.0777        -0.353      12
   3  -224.63813    400.318        0.0539        -0.201      11
   4  -224.66041    394.156        0.0281        -0.042      12
   5  -224.67455    389.639        0.0335         0.095      12
   6   -224.6846    385.986        0.0467         0.221      12
   7  -224.69188    383.229        0.0876         0.329      12
   8  -224.69809    381.271        0.1079         0.358      12
   9  -224.70513    380.695        0.0898         0.271      12
  10  -224.71005    381.252        0.0249         0.036      11
  11  -224.71106    381.296        0.0165         0.013      10
  12   -224.7113    380.576        0.0106         0.096      11
  13  -224.71156    381.181        0.0073         0.052      11

VASP's OSZICAR for K2Hg3Cl8, on the final 5×3×3 k-mesh:
       N       E                     dE             d eps       ncg     rms          rms(c)
DAV:   1    -0.224717879926E+03   -0.22472E+03   -0.27796E+00  3712   0.122E+01    0.268E+00
DAV:   2    -0.224709246987E+03    0.86329E-02   -0.18280E-01  4952   0.366E+00    0.200E+00
DAV:   3    -0.224711862113E+03   -0.26151E-02   -0.34862E-02  4688   0.136E+00    0.744E-01
DAV:   4    -0.224711861698E+03    0.41507E-06   -0.41203E-03  4496   0.688E-01    0.481E-01
DAV:   5    -0.224712092946E+03   -0.23125E-03   -0.11535E-03  4072   0.157E-01    0.143E-01
DAV:   6    -0.224712038211E+03    0.54735E-04   -0.22520E-04  4240   0.182E-01    0.773E-02
DAV:   7    -0.224712047931E+03   -0.97195E-05   -0.10206E-04  4360   0.505E-02    0.601E-02
DAV:   8    -0.224712043753E+03    0.41779E-05   -0.10697E-05  2736   0.337E-02    0.257E-02
DAV:   9    -0.224712045248E+03   -0.14951E-05   -0.89189E-06  2496   0.159E-02
   1 F= -.22471205E+03 E0= -.22471205E+03  d E =-.248773E-11

Cs3Hg2Cl7, as DFT relaxed it:
I4/mmm; a 5.312, b 5.312, c 27.124, α 90.0, β 90.0, γ 90.0
Cs 4e 0.500 0.500 0.820
Cs 2b 0.500 0.500 0.000
Hg 4e 0.500 0.500 0.598
Cl 2a 0.000 0.000 0.000
Cl 8g 0.000 0.500 0.907
Cl 4e 0.500 0.500 0.694
Cs has 9 or 12 Cl at 3.43–3.78 Å; Hg has 6 Cl at 2.60–2.67 Å.

The relaxation of Cs3Hg2Cl7 on the coarser k-mesh, printed by the script:
step   energy/eV  volume/Å³  force/(eV/Å)  pressure/GPa  cycles
   1   -235.7997     394.24        0.1151        -0.702       8
   2  -235.82144    386.408        0.1173        -0.252      13
   3  -235.82982      382.7        0.0063         0.105      11

VASP's OSZICAR for Cs3Hg2Cl7, on the final 5×5×2 k-mesh:
       N       E                     dE             d eps       ncg     rms          rms(c)
DAV:   1    -0.235849970216E+03   -0.23585E+03   -0.29251E+00  3388   0.114E+01    0.333E+00
DAV:   2    -0.235836761303E+03    0.13209E-01   -0.12412E-01  4456   0.328E+00    0.223E+00
DAV:   3    -0.235837277741E+03   -0.51644E-03   -0.42221E-02  4092   0.153E+00    0.708E-01
DAV:   4    -0.235836991153E+03    0.28659E-03   -0.56221E-03  4256   0.770E-01    0.428E-01
DAV:   5    -0.235837211421E+03   -0.22027E-03   -0.13211E-03  4308   0.182E-01    0.140E-01
DAV:   6    -0.235837119673E+03    0.91749E-04   -0.42302E-04  4144   0.234E-01    0.519E-02
DAV:   7    -0.235837136513E+03   -0.16840E-04   -0.95514E-05  3844   0.414E-02    0.509E-02
DAV:   8    -0.235837137402E+03   -0.88994E-06   -0.34336E-06  2304   0.170E-02
   1 F= -.23583714E+03 E0= -.23583714E+03  d E =-.515036E-19

Cs4Hg3Cl10, as DFT relaxed it:
I4/mmm; a 5.299, b 5.299, c 37.692, α 90.0, β 90.0, γ 90.0
Cs 4e 0.000 0.000 0.568
Cs 4e 0.500 0.500 0.801
Hg 4e 0.500 0.500 0.641
Hg 2a 0.000 0.000 0.000
Cl 8g 0.500 0.000 0.637
Cl 4e 0.500 0.500 0.570
Cl 4e 0.500 0.500 0.710
Cl 4c 0.000 0.500 0.000
Cs has 9 or 12 Cl at 3.43–3.77 Å; Hg has 6 Cl at 2.60–2.68 Å.

The relaxation of Cs4Hg3Cl10 on the coarser k-mesh, printed by the script:
step   energy/eV  volume/Å³  force/(eV/Å)  pressure/GPa  cycles
   1  -335.33215    546.051         0.062        -0.741       8
   2  -335.36897    535.202        0.0692        -0.257      11
   3   -335.3771    529.281        0.0165         0.096      14

VASP's OSZICAR for Cs4Hg3Cl10, on the final 5×5×2 k-mesh:
       N       E                     dE             d eps       ncg     rms          rms(c)
DAV:   1    -0.335410707862E+03   -0.33541E+03   -0.42186E+00  4726   0.120E+01    0.391E+00
DAV:   2    -0.335390876864E+03    0.19831E-01   -0.18623E-01  6120   0.352E+00    0.263E+00
DAV:   3    -0.335391919124E+03   -0.10423E-02   -0.64871E-02  5634   0.163E+00    0.867E-01
DAV:   4    -0.335391438083E+03    0.48104E-03   -0.90609E-03  5880   0.838E-01    0.535E-01
DAV:   5    -0.335391795565E+03   -0.35748E-03   -0.23864E-03  5918   0.215E-01    0.194E-01
DAV:   6    -0.335391626489E+03    0.16908E-03   -0.71238E-04  5744   0.259E-01    0.731E-02
DAV:   7    -0.335391652366E+03   -0.25877E-04   -0.19178E-04  5696   0.517E-02    0.686E-02
DAV:   8    -0.335391653193E+03   -0.82709E-06   -0.71691E-06  3344   0.227E-02
   1 F= -.33539165E+03 E0= -.33539165E+03  d E =-.835186E-28

Cs2Hg3Cl8, as DFT relaxed it:
Cm; a 5.989, b 20.274, c 6.699, α 90.0, β 90.2, γ 90.0
Cs 4b 0.305 0.123 0.504
Hg 2a 0.986 0.000 0.947
Hg 4b 0.780 0.185 0.955
Cl 2a 0.332 0.000 0.112
Cl 2a 0.769 0.000 0.655
Cl 4b 0.305 0.190 0.026
Cl 4b 0.805 0.199 0.598
Cl 4b 0.308 0.403 0.194
Cs has 9 Cl at 3.42–3.86 Å; Hg has 3 or 4 Cl at 2.35–2.78 Å.

The relaxation of Cs2Hg3Cl8 on the coarser k-mesh, printed by the script:
step   energy/eV  volume/Å³  force/(eV/Å)  pressure/GPa  cycles
   1  -260.97807    465.698        0.0932        -0.524       9
   2  -261.00288    456.443        0.0935        -0.416      12
   3  -261.04292    440.215        0.0645        -0.202      12
   4  -261.06177    427.868        0.0862         0.126      15
   5  -261.06974    425.411        0.1362         0.116      13
   6  -261.07655     424.38        0.0901         0.142      13
   7  -261.07851    424.821        0.0558         0.013      11
   8  -261.07966    424.901        0.0855        -0.011      11
   9  -261.08089    425.863        0.0302         0.036      11
  10  -261.08273    426.092        0.0457         0.043      11
  11  -261.08824    425.104        0.0587         0.042      13
  12   -261.0978    423.931        0.1122         0.007      13
  13  -261.11097    421.639         0.185        -0.035      13
  14  -261.12128    418.133        0.2532         -0.04      13
  15  -261.13272    417.083        0.2607        -0.068      11
  16   -261.1529    414.106        0.1924        -0.119      13
  17  -261.14825    416.627        0.1545         -0.09      11
  18  -261.16501    414.635        0.1237        -0.181      13
  19  -261.15855    408.565        0.2362         0.316      12
  20  -261.17065    410.931        0.0846         0.004      13
  21  -261.17091    406.371        0.1329          0.14      11
  22  -261.17394    408.499        0.0851         0.144      11
  23  -261.17543      408.9        0.1301        -0.045      11
  24  -261.17719    407.823        0.0453         0.026      11
  25  -261.17713    405.237        0.0635          0.13      12
  26  -261.17873    406.655        0.0183         0.069      11

VASP's OSZICAR for Cs2Hg3Cl8, on the final 4×4×3 k-mesh:
       N       E                     dE             d eps       ncg     rms          rms(c)
DAV:   1    -0.261191625194E+03   -0.26119E+03   -0.29498E+00  5420   0.123E+01    0.339E+00
DAV:   2    -0.261178462266E+03    0.13163E-01   -0.14302E-01  6860   0.353E+00    0.221E+00
DAV:   3    -0.261179578524E+03   -0.11163E-02   -0.40442E-02  6355   0.148E+00    0.638E-01
DAV:   4    -0.261179276741E+03    0.30178E-03   -0.59274E-03  6452   0.834E-01    0.425E-01
DAV:   5    -0.261179455452E+03   -0.17871E-03   -0.13583E-03  6733   0.178E-01    0.149E-01
DAV:   6    -0.261179383101E+03    0.72351E-04   -0.33272E-04  6412   0.221E-01    0.530E-02
DAV:   7    -0.261179393234E+03   -0.10133E-04   -0.81215E-05  5463   0.377E-02    0.450E-02
DAV:   8    -0.261179397634E+03   -0.44004E-05   -0.34968E-06  3292   0.176E-02    0.232E-02
DAV:   9    -0.261179399141E+03   -0.15064E-05   -0.38101E-06  3044   0.127E-02
   1 F= -.26117940E+03 E0= -.26117940E+03  d E =-.938686E-53

CsHg5Cl11, as DFT relaxed it:
C2/m; a 11.667, b 14.023, c 6.621, α 90.0, β 119.3, γ 90.0
Cs 2a 0.000 0.000 0.000
Hg 8j 0.814 0.170 0.314
Hg 2b 0.500 0.000 0.000
Cl 8j 0.296 0.876 0.073
Cl 8j 0.577 0.276 0.302
Cl 2c 0.000 0.000 0.500
Cl 4i 0.350 0.000 0.607
Cs has 10 Cl at 3.31–3.68 Å; Hg has 2 Cl at 2.32–2.34 Å.

The relaxation of CsHg5Cl11 on the coarser k-mesh, printed by the script:
step   energy/eV  volume/Å³  force/(eV/Å)  pressure/GPa  cycles
   1   -350.2536    508.112        0.0267        -0.804       9
   2  -350.30164    498.015        0.0269        -0.596      14
   3  -350.35655    479.498        0.0213        -0.127      12
   4  -350.36242    470.452        0.0197         0.154      11
   5  -350.36303     472.34        0.0167         0.092      15

VASP's OSZICAR for CsHg5Cl11, on the final 4×3×3 k-mesh:
       N       E                     dE             d eps       ncg     rms          rms(c)
DAV:   1    -0.350377241822E+03   -0.35038E+03   -0.38131E+00  4160   0.126E+01    0.360E+00
DAV:   2    -0.350361797383E+03    0.15444E-01   -0.20543E-01  5040   0.360E+00    0.233E+00
DAV:   3    -0.350364546947E+03   -0.27496E-02   -0.44054E-02  4620   0.132E+00    0.719E-01
DAV:   4    -0.350364335805E+03    0.21114E-03   -0.61899E-03  4808   0.741E-01    0.432E-01
DAV:   5    -0.350364483471E+03   -0.14767E-03   -0.12057E-03  4348   0.132E-01    0.120E-01
DAV:   6    -0.350364434302E+03    0.49169E-04   -0.24243E-04  4832   0.163E-01    0.475E-02
DAV:   7    -0.350364441935E+03   -0.76329E-05   -0.50431E-05  4044   0.288E-02    0.346E-02
DAV:   8    -0.350364445543E+03   -0.36081E-05   -0.26452E-06  2128   0.129E-02
   1 F= -.35036445E+03 E0= -.35036445E+03  d E =-.185705-107
